# HSE06 under pressure for S43: K2CrPdO5

Its self-consistent runs, the preliminary ones and those for corrections included. Energies and band edges depend on the cutoff and k-points, and different programs and functionals share no zero. A gap that is reported also takes in k-points off these meshes
| Program | Functional | Cutoff (eV) | Cell | Å³/atom | k-points | Energy (eV) | Band edges on its mesh (eV) | Pressure (GPa) | Largest force (eV/Å) |
| --- | --- | --- | --- | --- | --- | --- | --- | --- | --- |
| Our DFT code | r2scan+rvv10 | 500 | K8Pd4Cr4O20 | 15.037 | 30 | −65172.99744 | 6.8180 7.8437 | 0.013 | 0.0013 |
| Our DFT code | r2scan+rvv10 | 500 | K8Pd4Cr4O20 | 15.188 | 30 | −65172.98481 | 6.7089 7.7407 | −0.395 | 0.0017 |
| Our DFT code | r2scan+rvv10 | 500 | K8Pd4Cr4O20 | 15.188 | 30 | −65172.98924 | 6.7069 7.7386 | −0.295 | 0.0004 |
| Our DFT code | r2scan+rvv10 | 500 | K8Pd4Cr4O20 | 15.188 | 30 | −65172.97466 | 6.7006 7.7276 | −0.596 | 0.0006 |
| Our DFT code | r2scan+rvv10 | 500 | K8Pd4Cr4O20 | 15.037 | 30 | −65172.99038 | 6.8178 7.8444 | 0.001 | 0.0014 |
| Our DFT code | r2scan+rvv10 | 500 | K8Pd4Cr4O20 | 14.739 | 30 | −65172.96924 | 7.0452 8.0599 | 0.846 | 0.0021 |
| Our DFT code | r2scan+rvv10 | 500 | K8Pd4Cr4O20 | 15.341 | 30 | −65172.97286 | 6.5967 7.6334 | −0.721 | 0.0020 |
| Our DFT code | hse06 | 500 | K8Pd4Cr4O20 | 15.037 | 6 | −65062.67802 | 6.1457 8.1490 |  |  |
| Our DFT code | r2scan+rvv10 | 500 | K8Pd4Cr4O20 | 14.739 | 10 | −65172.96911 | 7.0343 8.0629 |  |  |
| Our DFT code | r2scan+rvv10 | 500 | K8Pd4Cr4O20 | 15.037 | 10 | −65172.99747 | 6.8071 7.8450 |  |  |
| Our DFT code | r2scan+rvv10 | 500 | K8Pd4Cr4O20 | 15.341 | 10 | −65172.97277 | 6.5854 7.6324 |  |  |
| Our DFT code | hse06 | 500 | K8Pd4Cr4O20 | 14.739 | 6 | −65062.49081 | 6.3751 8.3654 |  |  |
| Our DFT code | hse06 | 500 | K8Pd4Cr4O20 | 15.037 | 6 | −65062.68603 | 6.1492 8.1555 |  |  |
| Our DFT code | hse06 | 500 | K8Pd4Cr4O20 | 15.341 | 6 | −65062.82665 | 5.9286 7.9538 |  |  |
